# A search for the easiest sulfiding for F1-1: Mg5Zn8Sn5O4F28

Its self-consistent runs, the preliminary ones and those for corrections included. Energies and band edges depend on the cutoff and k-points, and different programs and functionals share no zero
| Program | Functional | Cutoff (eV) | Cell | Å³/atom | k-points | Energy (eV) | Pressure (GPa) | Largest force (eV/Å) |
| --- | --- | --- | --- | --- | --- | --- | --- | --- |
| VASP | r2scan+rvv10 (spin) | 500 | Mg2F4 | 10.788 | 20 | −42.61829 |  | 0.0567 |
| VASP | r2scan+rvv10 | 600 | Mg2F4 | 10.663 | 16 | −42.62235 | −0.072 | 0.0026 |
| VASP | r2scan+rvv10 | 600 | Mg2F4 | 10.663 | 63 | −42.62247 | −0.071 | 0.0030 |
| VASP | r2scan+rvv10 (spin) | 500 | Sn8F16 | 18.086 | 6 | −297.78426 |  | 0.1090 |
| VASP | r2scan+rvv10 | 600 | Sn8F16 | 16.644 | 6 | −297.94433 | 0.050 | 0.0166 |
| VASP | r2scan+rvv10 | 600 | Sn8F16 | 16.644 | 20 | −297.94736 | 0.072 | 0.0182 |
| VASP | r2scan+rvv10 (spin) | 500 | Zn2F4 | 11.515 | 15 | −43.90478 |  | 0.0088 |
| VASP | r2scan+rvv10 | 600 | Zn2F4 | 11.451 | 12 | −43.88317 | −0.113 | 0.0015 |
| VASP | r2scan+rvv10 | 600 | Zn2F4 | 11.451 | 42 | −43.88317 | −0.083 | 0.0017 |
| VASP | r2scan+rvv10 (spin) | 500 | Sn2O4 | 12.091 | 15 | −83.33456 |  | 0.0493 |
| VASP | r2scan+rvv10 | 600 | Sn2O4 | 12.022 | 12 | −83.33614 | −0.017 | 0.0026 |
| VASP | r2scan+rvv10 | 600 | Sn2O4 | 12.022 | 42 | −83.34061 | 0.068 | 0.0047 |
| VASP | r2scan+rvv10 | 600 | S1H2 | 650.000 | 1 | −14.82476 | −0.001 | 0.0001 |
| VASP | r2scan+rvv10 | 600 | O1H2 | 650.000 | 1 | −15.06425 | −0.002 | 0.0013 |
| VASP | r2scan+rvv10 | 600 | O1H2 | 650.000 | 1 | −15.06427 | −0.002 | 0.0012 |
| VASP | r2scan+rvv10 (spin) | 500 | Zn1S1 | 19.557 | 10 | −18.26099 |  | 0.0000 |
| VASP | r2scan+rvv10 | 600 | Zn1S1 | 19.425 | 8 | −18.22791 | 0.002 | 0.0000 |
| VASP | r2scan+rvv10 | 600 | Zn1S1 | 19.425 | 29 | −18.27162 | −0.168 | 0.0000 |
| VASP | r2scan+rvv10 (spin) | 500 | Sn12O24 | 12.013 | 6 | −499.65001 |  | 0.0407 |
| VASP | r2scan+rvv10 | 600 | Sn12O24 | 11.934 | 6 | −499.66321 | 0.078 | 0.0116 |
| VASP | r2scan+rvv10 | 600 | Sn12O24 | 11.934 | 18 | −499.67825 | 0.048 | 0.0098 |
| VASP | r2scan+rvv10 (spin) | 500 | Mg2Zn2F8 | 11.004 | 12 | −86.47923 |  | 0.0660 |
| VASP | r2scan+rvv10 | 600 | Mg2Zn2F8 | 10.881 | 12 | −86.44338 | −0.093 | 0.0023 |
| VASP | r2scan+rvv10 | 600 | Mg2Zn2F8 | 10.881 | 39 | −86.44448 | −0.053 | 0.0039 |
| VASP | r2scan+rvv10 (spin) | 500 | Sn16O4F24 | 19.535 | 4 | −578.66340 |  | 0.0851 |
| VASP | r2scan+rvv10 | 600 | Sn16O4F24 | 18.435 | 4 | −578.75719 | −0.009 | 0.0161 |
| VASP | r2scan+rvv10 | 600 | Sn16O4F24 | 18.435 | 12 | −578.76104 | −0.010 | 0.0166 |
| VASP | r2scan+rvv10 (spin) | 500 | Mg2F4 | 10.794 | 15 | −42.63151 |  | 0.0286 |
| VASP | r2scan+rvv10 | 600 | Mg2F4 | 10.663 | 12 | −42.62252 | −0.068 | 0.0003 |
| VASP | r2scan+rvv10 | 600 | Mg2F4 | 10.663 | 42 | −42.62253 | −0.066 | 0.0005 |
| VASP | r2scan+rvv10 (spin) | 500 | Sn4F8 | 16.429 | 10 | −149.03526 |  | 0.0919 |
| VASP | r2scan+rvv10 | 600 | Sn4F8 | 16.482 | 8 | −149.04516 | 0.054 | 0.0112 |
| VASP | r2scan+rvv10 | 600 | Sn4F8 | 16.482 | 26 | −149.04524 | −0.009 | 0.0130 |
| VASP | r2scan+rvv10 (spin) | 500 | Mg2Zn4F12 | 11.308 | 9 | −130.38952 |  | 0.0966 |
| VASP | r2scan+rvv10 | 600 | Mg2Zn4F12 | 11.188 | 6 | −130.35760 | −0.034 | 0.0022 |
| VASP | r2scan+rvv10 | 600 | Mg2Zn4F12 | 11.188 | 18 | −130.35820 | −0.025 | 0.0020 |
| VASP | r2scan+rvv10 (spin) | 500 | Sn4O2F4 | 19.130 | 12 | −140.33525 |  | 0.0779 |
| VASP | r2scan+rvv10 | 600 | Sn4O2F4 | 18.097 | 9 | −140.37116 | −0.012 | 0.0239 |
| VASP | r2scan+rvv10 | 600 | Sn4O2F4 | 18.097 | 37 | −140.37473 | −0.023 | 0.0141 |
